# Local structure and the atoms' vibrations: LuGa2W3, polymorph S4

LuGa2W3 is treated as an alloy, with no charges.

Local structure and the atoms' vibrations of polymorph S4: near contacts, from the learned potential's harmonic phonons
| Pair | Contacts in the primitive cell | Mean length (Å) | Static variance (Å²) | Thermal σ² at 20 K (Å²) | At 300 K | Range of lengths (Å) | Range of σ² at 300 K |
| --- | --- | --- | --- | --- | --- | --- | --- |
| Ga–Ga from 2.49 Å | 16 | 2.496 | 0.0000 | 0.0021 | 0.0047 | 2.488 to 2.506 | 0.0044 to 0.0050 |
| Ga–Ga from 2.78 Å | 4 | 2.870 | 0.0082 | 0.0058 | 0.0349 | 2.780 to 2.961 | 0.0151 to 0.0548 |
| Lu–Ga | 80 | 3.050 | 0.0200 | 0.0024 | 0.0092 | 2.883 to 3.293 | 0.0054 to 0.0171 |
| Ga–W from 2.55 Å | 16 | 2.559 | 0.0000 | 0.0014 | 0.0031 | 2.553 to 2.564 | 0.0030 to 0.0032 |
| Ga–W from 2.85 Å | 16 | 2.853 | 0.0000 | 0.0019 | 0.0053 | 2.847 to 2.859 | 0.0052 to 0.0053 |
| Lu–Lu | 8 | 3.285 | 0.0000 | 0.0015 | 0.0050 | 3.285 to 3.286 | 0.0050 to 0.0051 |
| Lu–W from 3.19 Å | 16 | 3.210 | 0.0003 | 0.0017 | 0.0069 | 3.194 to 3.241 | 0.0063 to 0.0073 |
| Lu–W from 3.62 Å | 16 | 3.651 | 0.0006 | 0.0018 | 0.0082 | 3.623 to 3.703 | 0.0077 to 0.0090 |
| W–W from 2.69 Å | 80 | 2.753 | 0.0015 | 0.0011 | 0.0032 | 2.692 to 2.819 | 0.0028 to 0.0037 |
| W–W from 3.07 Å | 56 | 3.193 | 0.0080 | 0.0012 | 0.0034 | 3.068 to 3.290 | 0.0030 to 0.0041 |

The atoms' vibrations in S4, where β is the reduced partition function ratio for a nominal isotope one unit heavier than the element's mean mass
| Element | Kinetic energy at 300 K (meV) | Mean force constant (N/m) | 1000 ln β per mass unit at 300 K | At 600 K |
| --- | --- | --- | --- | --- |
| Ga | 41.31 | 143 | 1.38 | 0.35 |
| Lu | 39.76 | 137 | 0.22 | 0.05 |
| W | 40.66 | 277 | 0.39 | 0.10 |

Limits and warnings
The motion is harmonic, so the peaks are symmetric. These values have no error bar of their own. In a shaken cell the potential's harmonic forces are 0.98 times r²SCAN+rVV10's, and σ² goes as the inverse square root of that ratio when cold and as its inverse when hot.

Wall time and hardware
The phonons, the pair distributions and the neutron spectra together, in the learned potential, for S4 (48 atoms in the cell): 77 s on one H100 and 20 CPU cores, both shared with up to five other calculations.
